# Adsorption in HSE06 for S3: TlPd2Cl5

Its self-consistent runs, the preliminary ones and those for corrections included. Energies and band edges depend on the cutoff and k-points, and different programs and functionals share no zero. A gap that is reported also takes in k-points off these meshes
| Program | Functional | Cutoff (eV) | Cell | Å³/atom | k-points | Energy (eV) | Band edges on its mesh (eV) | Pressure (GPa) | Largest force (eV/Å) |
| --- | --- | --- | --- | --- | --- | --- | --- | --- | --- |
| Our DFT code | r2scan+rvv10 | 500 | Tl2Pd4Cl10 | 23.811 | 18 | −61688.45669 | 5.4531 6.5808 | 0.016 | 0.0285 |
| Our DFT code | r2scan+rvv10 | 500 | Tl2Pd4Cl10 | 23.782 | 18 | −61688.45722 | 5.4642 6.5903 | 0.000 | 0.0004 |
| Our DFT code | r2scan+rvv10 | 500 | Tl2Pd4Cl10 | 23.782 | 61 | −61688.45729 | 5.4513 6.5390 | 0.000 | 0.0005 |
| Our DFT code | r2scan+rvv10 | 500 | Cl20Pd8Tl4 | 47.657 | 4 | −123375.64183 | −0.5067 0.7953 | −0.019 | 0.0073 |
| Our DFT code | r2scan+rvv10 (spin) | 500 | Cl20Pd8Tl4H1 | 46.213 | 4 | −123390.85072 |  | 0.189 | 0.6674 |
| Our DFT code | r2scan+rvv10 (spin) | 500 | Cl20Pd8Tl4H1 | 46.213 | 4 | −123390.71306 | 0.7956 0.9275 | 0.075 | 0.5658 |
| Our DFT code | r2scan+rvv10 (spin) | 500 | Cl20Pd8Tl4H1 | 46.213 | 4 | −123390.65404 |  | 0.220 | 0.5511 |
| Our DFT code | r2scan+rvv10 (spin) | 500 | Cl20Pd8Tl4H1 | 46.213 | 4 | −123390.72665 |  | 0.234 | 0.6272 |
| Our DFT code | r2scan+rvv10 (spin) | 500 | Cl20Pd8Tl4H1 | 46.213 | 4 | −123390.39507 |  | 0.267 | 0.6729 |
| Our DFT code | r2scan+rvv10 (spin) | 500 | Cl20Pd8Tl4H1 | 46.213 | 4 | −123390.97111 | 0.3059 0.7817 | 0.015 | 0.2157 |
| Our DFT code | r2scan+rvv10 (spin) | 500 | Cl20Pd8Tl4H1 | 46.213 | 4 | −123390.82435 | 0.5053 0.8911 | −0.036 | 0.2190 |
| Our DFT code | r2scan+rvv10 (spin) | 500 | Cl20Pd8Tl4H1 | 46.213 | 4 | −123390.90154 | 0.1110 0.6169 | −0.017 | 0.3220 |
| Our DFT code | r2scan+rvv10 (spin) | 500 | Cl20Pd8Tl4H1 | 46.213 | 4 | −123390.55697 |  | 0.096 | 0.2731 |
| Our DFT code | r2scan+rvv10 (spin) | 500 | Cl20Pd8Tl4H1 | 46.213 | 8 | −123390.97213 | 0.3057 0.7461 | 0.014 | 0.2162 |
| Our DFT code | r2scan+rvv10 | 500 | Cl20Pd8Tl4 | 47.657 | 8 | −123375.63162 | −0.4823 0.7365 | −0.017 | 0.0075 |
| Our DFT code | r2scan+rvv10 | 500 | H2 | 975.000 | 1 | −31.80139 | −10.7587 0.1264 | 0.000 | 0.0089 |
| Our DFT code | hse06+d4 (spin) | 420 | Cl20Pd8Tl4H1 | 46.213 | 4 | −123241.32556 |  |  | 0.7649 |
| Our DFT code | r2scan+rvv10 (spin) | 500 | Cl20Pd8Tl4H1 | 46.213 | 4 | −123390.97111 | 0.3059 0.7817 |  | 0.2157 |
| Our DFT code | r2scan+rvv10 (spin) | 500 | Cl20Pd8Tl4H1 | 46.213 | 8 | −123390.97213 | 0.3057 0.7496 |  | 0.2162 |
| Our DFT code | r2scan+rvv10 | 500 | Cl20Pd8Tl4 | 47.657 | 4 | −123375.63019 | −0.5064 0.7957 |  | 0.0073 |
| Our DFT code | r2scan+rvv10 | 500 | Cl20Pd8Tl4 | 47.657 | 8 | −123375.63162 | −0.4823 0.7365 |  | 0.0073 |
| Our DFT code | hse06+d4 (spin) | 420 | Cl20Pd8Tl4H1 | 46.213 | 4 | −123241.48908 |  |  | 0.7645 |
| Our DFT code | r2scan+rvv10 (spin) | 500 | Cl20Pd8Tl4H1 | 46.213 | 4 | −123390.82435 | 0.5053 0.8937 |  | 0.2190 |
| Our DFT code | r2scan+rvv10 (spin) | 500 | Cl20Pd8Tl4H1 | 46.213 | 8 | −123390.82471 | 0.5061 0.8416 |  | 0.2192 |
| Our DFT code | hse06+d4 | 420 | Cl20Pd8Tl4 | 47.657 | 4 | −123226.12665 | −1.2722 1.2699 |  | 0.7651 |
| Our DFT code | hse06+d4 | 420 | H2 | 975.000 | 1 | −31.79663 | −11.5705 −0.0797 |  | 0.1289 |
| Our DFT code | hse06+d4 (spin) | 420 | Cl20Pd8Tl4H1 | 46.213 | 4 | −123241.43845 |  |  | 0.7644 |
| Our DFT code | r2scan+rvv10 (spin) | 500 | Cl20Pd8Tl4H1 | 46.213 | 4 | −123390.94102 |  |  | 0.3531 |
| Our DFT code | r2scan+rvv10 (spin) | 500 | Cl20Pd8Tl4H1 | 46.213 | 8 | −123390.94221 |  |  | 0.3528 |
| Our DFT code | hse06+d4 | 420 | Cl20Pd8Tl4 | 47.657 | 4 | −123226.22911 | −1.2379 1.3208 |  | 0.7652 |
| Our DFT code | r2scan+rvv10 | 500 | Cl20Pd8Tl4 | 47.657 | 4 | −123375.60973 | −0.4697 0.8432 |  | 0.3063 |
| Our DFT code | r2scan+rvv10 | 500 | Cl20Pd8Tl4 | 47.657 | 8 | −123375.61107 | −0.4466 0.7837 |  | 0.3064 |
| Our DFT code | hse06+d4 (spin) | 420 | Cl20Pd8Tl4H1 | 46.213 | 4 | −123241.61599 |  |  | 0.7645 |
| Our DFT code | r2scan+rvv10 (spin) | 500 | Cl20Pd8Tl4H1 | 46.213 | 4 | −123390.77578 | 0.4469 0.9553 |  | 0.2982 |
| Our DFT code | r2scan+rvv10 (spin) | 500 | Cl20Pd8Tl4H1 | 46.213 | 8 | −123390.77641 | 0.4458 0.9052 |  | 0.2969 |

Further known sources of error: the slab's atoms that were held still.
